# Powder patterns and thermal motion: Al3Co2Cu9B2P2Cl36, polymorph F3

DFT here is VASP in r²SCAN+rVV10.

The nominal charges in Al3Co2Cu9B2P2Cl36 are Al +3, Co +3, Cu +1, B +3, P +3 and Cl -1.

Conventional cell of ordering F3-2 at 300 K, from DFT's static cell and the learned potential's expansion by zero-point and thermal motion together
Polymorph F3 is an ensemble of orderings. Patterns were simulated for ordering F3-2 (P1, 54 atoms) and ordering F3-1 (P1, 54 atoms), which stand for 71% and 26% of its weight at 300 K, each for itself and for any uncalculated orderings that are assigned to it. The drawn pattern is their sum with those weights. Each is a periodic ordering, so disorder within a crystal isn't included. The tables here are for ordering F3-2 alone.
| Space group | a (Å) | b | c | α (°) | β | γ |
| --- | --- | --- | --- | --- | --- | --- |
| P1 | 11.609 | 11.622 | 11.828 | 68.7 | 65.8 | 67.1 |

Its highest X-ray peaks from 2θ = 3.1° to 70°, simulated for a wavelength of 1.5406 Å and lines 0.12° wide, each given by the reflection that adds the most at its top, and how far the learned potential's own cell would shift that
| h k l | d (Å) | 2θ (°) | Peak's height (highest = 100) | Shift in 2θ (°) |
| --- | --- | --- | --- | --- |
| 0 1 0 | 10.385 | 8.51 | 44 | −0.06 |
| 1 1 0 | 8.580 | 10.30 | 51 | −0.05 |
| 0 2 1 | 5.176 | 17.12 | 28 | −0.23 |
| 1 3 −1 | 3.081 | 28.95 | 66 | −0.11 |
| 3 −1 1 | 3.034 | 29.42 | 86 | −0.24 |
| −1 1 3 | 3.005 | 29.71 | 100 | −0.41 |

Mean square displacements in ordering F3-2 at 300 K, in the learned potential (Å²)
| B | Al | P | Cl | Co | Cu |
| --- | --- | --- | --- | --- | --- |
| 0.0257 | 0.0260 | 0.0334 | 0.0381 | 0.0293 | 0.0527 |

Limits and warnings
Texture, absorption, anomalous scattering and diffuse scattering are left out.
Each ordering is periodic, so lines that come only from its order would be weaker, broader or absent in a disordered sample.
The neutron pattern is the nuclei's alone, with no magnetic lines.
Neutrons are strongly absorbed by natural B, and that absorption is left out.
In ordering F3-2 55% of the rms force at 600 K isn't harmonic, so its values at that temperature and above are rough.
For Cu in ordering F3-2 57% of the rms force isn't harmonic at 300 K, so that element's motion is rough from there.
In ordering F3-1 43% of the rms force at 300 K isn't harmonic, so its values at that temperature and above are rough.
No separate long-range electric term is added to the phonons, so the splitting of longitudinal from transverse optical modes is missing at Γ and rough near it.
Fluorescence from Co would raise the background at this wavelength (copper Kα₁).
